# Thermal expansion and heat capacity: Ba2AuF7, polymorph S3

The nominal charges in Ba2AuF7 are Ba +2, Au +3 and F -1.

Thermal expansion and heat capacity of polymorph S3, from harmonic phonons in the learned potential
| At 300 K | Value | Error bar | The bar covers |
| --- | --- | --- | --- |
| Volume expansion, first order (10⁻⁶/K) | 75.3 | ±1.8 | supercell, mesh and strain |
| Grüneisen parameter, αBV/Cv | 1.50 | ±0.04 | supercell, mesh and strain |
| Cp (J/(K mol of atoms)) | 22.68 | ±0.11 | supercell, mesh and strain; the expansion's bar |
| Vibrational entropy (J/(K mol of atoms)) | 30.24 | ±0.01 | supercell, mesh and strain |
| Static bulk modulus (GPa) | 44.3 | ±0.1 | supercell, mesh and strain |
| Cp (J/(g K)) | 0.375 | ±0.002 | supercell, mesh and strain; the expansion's bar |
| Debye temperature of the hot limit, from the mean square frequency (K) | 529 | not calculated | nothing |

Linear expansion of S3 at 300 K, to first order (10⁻⁶/K)
| Run | Along a | Along b | Along c | Least principal value | Middle | Greatest |
| --- | --- | --- | --- | --- | --- | --- |
| Main | 14.4 | 41.2 | 23.0 | 12.4 | 15.1 | 47.8 |
| Repeated with other settings | 17.3 | 28.9 | 28.1 | 17.3 | 25.0 | 31.3 |

Against temperature
| T (K) | Volume expansion, first order (10⁻⁶/K) | Volume expansion, quasi-harmonic over volume (10⁻⁶/K) | Cp, first order (J/(g K)) | Bulk modulus, quasi-harmonic over volume (GPa) |
| --- | --- | --- | --- | --- |
| 100 | 55.1 | none | 0.220 | none |
| 200 | 70.7 | none | 0.329 | none |
| 300 | 75.3 | none | 0.375 | none |
| 400 | 77.2 | none | 0.400 | none |
| 600 | 78.7 | none | 0.426 | none |

Sources of the error bar on the first-order volume expansion of S3, added in quadrature
| Source | Arithmetic | Change (10⁻⁶/K) |
| --- | --- | --- |
| supercell, mesh and strain | 73.52 − 75.33 | −1.81 |

Limits and warnings
No bar covers anharmonicity beyond the quasi-harmonic level or the functional's error.
For S3 the route over volume gave too little to compare with, so the expansion's bar lacks the two theories' difference, which may be its largest part.
For Ba in S3 44% of the rms force isn't harmonic at 600 K, so that element's motion is rough from there.
No separate long-range electric term is added to the phonons, so the splitting of longitudinal from transverse optical modes is missing at Γ and rough near it.
Values above room temperature assume that the phase survives.

Wall time and hardware
The relaxation and the phonons at rest, under strain and at each volume, with their tests, in the learned potential, for S3 (60 atoms in the cell): 41 s on one H100 and 20 CPU cores, both shared with up to five other calculations.
